# A shear to the peak of the stress for S12: Zr5Po4F12

Its self-consistent runs, the preliminary ones and those for corrections included. Energies and band edges depend on the program, functional, cutoff and k-points. Identical rows are listed once. This build of our DFT code has its own zero of energy, so its totals and levels can't be compared with an earlier build's, and its gaps can differ too
| Program | Functional | Cutoff (eV) | Cell | Å³/atom | k-points | Energy (eV) | Pressure (GPa) | Largest force (eV/Å) |
| --- | --- | --- | --- | --- | --- | --- | --- | --- |
| Our DFT code | r2scan+rvv10 | 500 | Zr10Po8F24 | 21.461 | 25 | −236.78100 | −0.000 | 0.0028 |
| Our DFT code | r2scan+rvv10 | 500 | Zr10Po8F24 | 21.461 | 55 | −236.78065 | −0.001 | 0.0106 |
| Our DFT code | r2scan+rvv10 | 500 | Zr10Po8F24 | 21.461 | 41 | −236.79015 | 0.034 | 0.0011 |
| Our DFT code | r2scan+rvv10 | 500 | Zr10Po8F24 | 21.676 | 41 | −236.75896 | −0.441 | 0.0002 |
| Our DFT code | r2scan+rvv10 | 500 | Zr10Po8F24 | 21.676 | 41 | −236.77256 | −0.254 | 0.0009 |
| Our DFT code | r2scan+rvv10 | 500 | Zr10Po8F24 | 21.676 | 41 | −236.78524 | −0.076 | 0.0010 |
| Our DFT code | r2scan+rvv10 | 500 | Zr10Po8F24 | 21.461 | 41 | −236.78678 | 0.043 | 0.0019 |
| Our DFT code | r2scan+rvv10 | 500 | Zr10Po8F24 | 21.461 | 41 | −236.78841 | 0.042 | 0.0005 |
| Our DFT code | r2scan+rvv10 | 500 | Zr10Po8F24 | 21.493 | 41 | −236.79052 | −0.002 | 0.0003 |
| Our DFT code | r2scan+rvv10 | 500 | Zr10Po8F24 | 21.589 | 41 | −236.75115 | −0.037 | 0.0022 |
| Our DFT code | r2scan+rvv10 | 500 | Zr10Po8F24 | 21.615 | 41 | −236.75364 | −0.001 | 0.0014 |
| Our DFT code | r2scan+rvv10 | 500 | Zr10Po8F24 | 21.612 | 41 | −236.75368 | 0.001 | 0.0013 |
| Our DFT code | r2scan+rvv10 | 500 | Zr10Po8F24 | 21.770 | 41 | −236.75466 | −0.076 | 0.0004 |
| Our DFT code | r2scan+rvv10 | 500 | Zr10Po8F24 | 21.619 | 41 | −236.77248 | −0.029 | 0.0010 |
| Our DFT code | r2scan+rvv10 | 500 | Zr10Po8F24 | 21.542 | 41 | −236.77321 | 0.007 | 0.0005 |
| Our DFT code | r2scan+rvv10 | 500 | Zr10Po8F24 | 21.556 | 41 | −236.77326 | 0.000 | 0.0007 |
